# The removal of an element for S4: CuBPbBr7

Its self-consistent runs, the preliminary ones and those for corrections included. Energies and band edges depend on the cutoff and k-points, and different programs and functionals share no zero
| Program | Functional | Cutoff (eV) | Cell | Å³/atom | k-points | Energy (eV) | Pressure (GPa) | Largest force (eV/Å) |
| --- | --- | --- | --- | --- | --- | --- | --- | --- |
| VASP | r2scan+rvv10 (spin) | 500 | Pb6B6Br42 | 34.892 | 3 | −955.65084 |  | 0.0762 |
| VASP | r2scan+rvv10 | 600 | Pb6B6Br42 | 32.654 | 3 | −955.94972 | −0.000 | 0.0045 |
| VASP | r2scan+rvv10 (spin) | 500 | Pb6B6Br42 | 34.546 | 3 | −947.10645 |  | 0.6714 |
| VASP | r2scan+rvv10 (spin) | 600 | Pb6B6Br42 | 33.295 | 4 | −953.80440 | −0.009 | 0.3915 |
| VASP | r2scan+rvv10 (spin) | 600 | Pb6B6Br42 | 33.132 | 4 | −955.29084 | −0.008 | 0.1799 |
| VASP | r2scan+rvv10 (spin) | 600 | Pb6B6Br42 | 33.051 | 4 | −955.42084 | −0.001 | 0.0149 |
| VASP | r2scan+rvv10 (spin) | 600 | Pb6B6Br42 | 33.045 | 4 | −955.42091 | −0.001 | 0.0154 |
| VASP | r2scan+rvv10 (spin) | 600 | Pb6B6Br42 | 33.023 | 5 | −955.42417 | −0.005 | 0.0051 |
| VASP | r2scan+rvv10 | 600 | Pb6B6Br42 | 32.639 | 10 | −955.94748 | −0.002 | 0.0032 |
| VASP | r2scan+rvv10 | 500 | Pb6B6Br42 | 33.023 | 4 | −955.19688 |  | 0.3101 |
| VASP | r2scan+rvv10 (spin) | 500 | Pb6B6Br42 | 33.023 | 4 | −955.38808 |  | 0.0059 |
| VASP | r2scan+rvv10 (spin) | 500 | Pb6B6Br42 | 33.023 | 4 | −955.39780 |  | 0.0502 |
| VASP | r2scan+rvv10 (spin) | 500 | Pb6B6Br42 | 33.023 | 4 | −955.39780 |  | 0.0504 |
| VASP | r2scan+rvv10 (spin) | 500 | Pb6B6Br42 | 33.023 | 4 | −955.39780 |  | 0.0505 |
| VASP | r2scan+rvv10 (spin) | 600 | Pb6B6Br42 | 32.972 | 10 | −955.42426 | 0.024 | 0.0028 |
| VASP | r2scan+rvv10 (spin) | 600 | Pb6B6Br42 | 33.016 | 10 | −955.43991 | 0.012 | 0.0119 |
| VASP | r2scan+rvv10 (spin) | 500 | B2Br6 | 32.005 | 6 | −97.48827 |  | 0.0225 |
| VASP | r2scan+rvv10 | 600 | B2Br6 | 29.882 | 6 | −97.52401 | 0.000 | 0.0007 |
| VASP | r2scan+rvv10 | 600 | B2Br6 | 29.882 | 15 | −97.52440 | 0.015 | 0.0006 |
| VASP | r2scan+rvv10 (spin) | 500 | Pb4Br8 | 31.817 | 8 | −339.42451 |  | 0.0451 |
| VASP | r2scan+rvv10 | 600 | Pb4Br8 | 30.312 | 6 | −339.47095 | 0.033 | 0.0109 |
| VASP | r2scan+rvv10 | 600 | Pb4Br8 | 30.312 | 18 | −339.50761 | −0.004 | 0.0193 |
| VASP | r2scan+rvv10 (spin) | 600 | Pb6B6Br42 | 33.016 | 10 | −955.43993 | 0.008 | 0.0128 |
